# The linear electro-optic effect: Al2ZnW3O13, polymorph F2

The nominal charges in Al2ZnW3O13 are Al +3, Zn +2, W +6 and O -2.

The state of this polymorph that was run is F2-1.

The modes are from r²SCAN+rVV10, and the response to a field from r²SCAN, in our DFT code.

A field changes the inverse of ε∞ by r times the field, which is the linear electro-optic effect. In a field too fast for the crystal to change its shape, r has two parts. The electrons' is −4d/n⁴ along a principal axis, from the second-harmonic tensor d that was calculated with the piezoelectricity. In pm/V, with the light's pairs xx, yy, zz, yz, xz and xy as rows and the field along x, y and z as columns, it is:

```
 0.175  -0.044   0.107
 0.122  -0.065  -0.045
 0.152  -0.001   0.036
 0.091  -0.043  -0.004
 0.111   0.090   0.147
-0.046   0.117   0.089
```

The ions' part comes from modes that both carry a dipole p and have a Raman tensor R. A field E moves the mode by p·E/ω², which changes ε∞ by 4πR/V times that. The dipoles and tensors are those calculated for the infrared and Raman spectra. Each mode gives the following to r₆₁, the largest entry of the whole, and to its own largest entry, in pm/V:

| cm⁻¹ | Symmetry | Size of p (e/√amu) | Size of R (Å²/√amu) | To r₆₁ | Its largest |
| --- | --- | --- | --- | --- | --- |
| 64.2 | A | 0.1965 | 0.428 | -0.5419 | 0.5419 |
| 72.7 | A | 0.0729 | 0.331 | 0.0061 | 0.1178 |
| 88.4 | A | 0.2009 | 0.174 | -0.0574 | 0.0743 |
| 99.5 | A | 0.2197 | 0.607 | -0.0391 | 0.2917 |
| 106.2 | A | 0.2670 | 0.360 | 0.0499 | 0.1760 |
| 111.9 | A | 0.0885 | 0.271 | 0.0003 | 0.0405 |
| 115.2 | A | 0.0722 | 0.330 | 0.0230 | 0.0492 |
| 125.1 | A | 0.1410 | 0.159 | 0.0016 | 0.0249 |
| 127.3 | A | 0.1254 | 0.240 | -0.0001 | 0.0357 |
| 131.1 | A | 0.0693 | 0.284 | -0.0001 | 0.0190 |
| 141.0 | A | 0.2384 | 0.695 | -0.0229 | 0.2526 |
| 144.7 | A | 0.2158 | 0.197 | -0.0052 | 0.0555 |
| 159.2 | A | 0.1818 | 0.386 | -0.0054 | 0.1071 |
| 167.2 | A | 0.2135 | 0.459 | -0.0122 | 0.0631 |
| 176.6 | A | 0.1922 | 0.555 | -0.0046 | 0.0767 |
| 177.2 | A | 0.0742 | 0.410 | -0.0024 | 0.0256 |
| 179.9 | A | 0.3434 | 0.459 | 0.0090 | 0.2090 |
| 193.6 | A | 0.3325 | 0.399 | -0.0155 | 0.0569 |
| 195.0 | A | 0.1315 | 0.622 | 0.0037 | 0.0434 |
| 195.6 | A | 0.3446 | 0.558 | 0.0075 | 0.0999 |
| 209.2 | A | 0.2286 | 0.829 | 0.0060 | 0.1208 |
| 210.9 | A | 0.7969 | 0.462 | 0.0017 | 0.1551 |
| 221.9 | A | 0.5578 | 0.306 | -0.0657 | 0.0657 |
| 223.3 | A | 0.8980 | 0.600 | 0.0037 | 0.2297 |
| 227.3 | A | 0.2436 | 0.874 | 0.0472 | 0.0751 |
| 231.2 | A | 0.1469 | 0.723 | -0.0174 | 0.0451 |
| 238.1 | A | 0.5296 | 0.891 | 0.0250 | 0.2136 |
| 245.4 | A | 0.5540 | 0.560 | 0.0398 | 0.1716 |
| 248.8 | A | 0.4567 | 0.981 | -0.1486 | 0.1486 |
| 252.5 | A | 0.4403 | 0.755 | 0.0073 | 0.1275 |
| 261.4 | A | 0.3357 | 1.339 | -0.0430 | 0.1078 |
| 263.0 | A | 0.8191 | 0.657 | -0.1002 | 0.1605 |
| 267.1 | A | 0.3744 | 0.508 | 0.0172 | 0.0660 |
| 269.6 | A | 0.1360 | 0.716 | 0.0033 | 0.0330 |
| 275.7 | A | 0.5762 | 1.127 | -0.1771 | 0.2441 |
| 283.5 | A | 0.5063 | 0.270 | 0.0045 | 0.0477 |
| 285.1 | A | 0.5560 | 1.100 | -0.0223 | 0.1585 |
| 290.0 | A | 0.3583 | 1.136 | 0.0844 | 0.0879 |
| 298.3 | A | 0.1272 | 0.816 | 0.0094 | 0.0304 |
| 303.8 | A | 0.2227 | 0.738 | 0.0147 | 0.0400 |
| 306.6 | A | 0.5771 | 0.665 | 0.0228 | 0.1029 |
| 308.5 | A | 0.5911 | 0.736 | 0.0225 | 0.0929 |
| 320.1 | A | 0.6620 | 0.688 | -0.0201 | 0.0928 |
| 327.0 | A | 0.5719 | 0.602 | 0.0714 | 0.0714 |
| 330.9 | A | 0.4641 | 0.571 | -0.0052 | 0.0720 |
| 338.1 | A | 0.3850 | 1.284 | 0.0318 | 0.0883 |
| 343.2 | A | 0.4589 | 1.274 | -0.0282 | 0.1127 |
| 345.6 | A | 0.1975 | 0.785 | 0.0006 | 0.0303 |
| 350.4 | A | 0.9731 | 0.909 | 0.0032 | 0.1850 |
| 357.2 | A | 0.3529 | 0.676 | 0.0120 | 0.0295 |
| 367.0 | A | 0.4096 | 1.322 | -0.0158 | 0.1440 |
| 374.3 | A | 1.0928 | 1.141 | -0.0571 | 0.1762 |
| 378.8 | A | 0.6420 | 1.174 | 0.0121 | 0.1285 |
| 383.3 | A | 0.4033 | 1.098 | 0.0725 | 0.0725 |
| 386.1 | A | 0.3614 | 0.987 | -0.0295 | 0.0368 |
| 390.2 | A | 0.9130 | 0.716 | 0.0011 | 0.0807 |
| 396.6 | A | 0.5232 | 0.879 | 0.0012 | 0.0738 |
| 398.7 | A | 0.7176 | 0.852 | -0.0085 | 0.0958 |
| 401.9 | A | 0.4785 | 1.526 | 0.0381 | 0.1202 |
| 414.7 | A | 1.0859 | 1.760 | -0.1351 | 0.2758 |
| 418.7 | A | 0.9354 | 0.900 | 0.0514 | 0.0821 |
| 428.9 | A | 1.0997 | 0.841 | 0.0636 | 0.0850 |
| 434.4 | A | 0.4464 | 0.758 | 0.0098 | 0.0584 |
| 439.8 | A | 0.4733 | 1.439 | -0.0065 | 0.0884 |
| 445.9 | A | 1.0112 | 1.141 | 0.0048 | 0.1835 |
| 450.1 | A | 0.4163 | 0.930 | -0.0186 | 0.0338 |
| 451.5 | A | 0.6060 | 1.721 | 0.0189 | 0.0823 |
| 459.5 | A | 0.4823 | 1.262 | 0.0220 | 0.0579 |
| 467.8 | A | 0.2417 | 2.668 | -0.0085 | 0.0691 |
| 476.7 | A | 0.4247 | 1.839 | -0.0134 | 0.0498 |
| 481.4 | A | 0.3822 | 2.532 | 0.0169 | 0.1086 |
| 492.3 | A | 0.8164 | 0.946 | 0.0129 | 0.0668 |
| 495.4 | A | 0.3698 | 0.788 | 0.0085 | 0.0174 |
| 501.8 | A | 0.7702 | 0.801 | 0.0197 | 0.0460 |
| 503.2 | A | 0.8872 | 0.944 | 0.0022 | 0.1064 |
| 515.1 | A | 0.5013 | 1.055 | -0.0118 | 0.0434 |
| 521.3 | A | 0.6257 | 1.602 | 0.0003 | 0.0702 |
| 528.2 | A | 0.5524 | 0.946 | 0.0200 | 0.0418 |
| 532.5 | A | 0.3934 | 1.449 | -0.0055 | 0.0533 |
| 534.4 | A | 0.1630 | 1.109 | -0.0052 | 0.0135 |
| 537.9 | A | 0.3847 | 1.826 | 0.0001 | 0.0590 |
| 547.6 | A | 0.7190 | 1.436 | -0.0091 | 0.1036 |
| 561.6 | A | 0.6769 | 1.029 | 0.0090 | 0.0447 |
| 570.4 | A | 0.7659 | 1.239 | -0.0363 | 0.0489 |
| 579.7 | A | 0.4945 | 1.017 | -0.0003 | 0.0400 |
| 589.1 | A | 0.7735 | 1.193 | 0.0135 | 0.0578 |
| 607.2 | A | 0.9599 | 1.974 | 0.0093 | 0.1350 |
| 619.5 | A | 1.7157 | 1.753 | 0.0085 | 0.2191 |
| 636.1 | A | 1.4831 | 1.576 | 0.0442 | 0.1181 |
| 653.5 | A | 0.3152 | 1.228 | 0.0036 | 0.0237 |
| 677.8 | A | 0.6393 | 2.317 | -0.0065 | 0.1108 |
| 696.8 | A | 0.5823 | 1.957 | -0.0044 | 0.0520 |
| 702.2 | A | 0.0687 | 1.877 | 0.0033 | 0.0041 |
| 713.2 | A | 0.3624 | 1.838 | -0.0142 | 0.0220 |
| 725.9 | A | 0.2055 | 1.192 | -0.0005 | 0.0106 |
| 738.9 | A | 0.5611 | 1.071 | -0.0028 | 0.0211 |
| 750.2 | A | 0.2559 | 1.863 | -0.0036 | 0.0246 |
| 757.1 | A | 0.5038 | 1.823 | -0.0098 | 0.0363 |
| 793.8 | A | 1.2079 | 2.311 | -0.0120 | 0.1008 |
| 804.2 | A | 0.7806 | 1.621 | -0.0122 | 0.0369 |
| 834.9 | A | 0.8038 | 2.599 | -0.0074 | 0.0494 |
| 846.0 | A | 0.6893 | 4.128 | 0.0338 | 0.0809 |
| 873.9 | A | 1.5309 | 2.868 | 0.0007 | 0.1293 |
| 893.7 | A | 0.5510 | 2.692 | 0.0024 | 0.0483 |
| 919.5 | A | 0.2563 | 3.942 | 0.0014 | 0.0222 |
| 931.0 | A | 0.6866 | 2.617 | -0.0016 | 0.0549 |
| 947.8 | A | 0.6419 | 2.249 | 0.0143 | 0.0290 |
| 955.7 | A | 0.2626 | 4.513 | 0.0007 | 0.0304 |
| 968.0 | A | 0.7294 | 5.065 | -0.0128 | 0.0944 |
| 974.3 | A | 0.9036 | 1.537 | -0.0017 | 0.0393 |
| 981.8 | A | 0.0743 | 11.571 | 0.0001 | 0.0208 |

Together with the electrons' part, the tensor at zero strain is:

```
 0.038  -0.185   0.216
 0.361   0.341  -0.036
-0.215  -0.400  -0.077
 0.069  -0.359  -0.162
 0.748   0.616   0.573
-0.782   0.021   0.662
```

So r₆₁ is -0.046 from the electrons plus -0.735 from the ions, or -0.782 pm/V. The estimate for d gives an error of 0.001, an error of 0.109 Å² in each atom's Raman slopes 0.052, the tests of the frequencies 0.001 and the error of ε∞ 0.007, which is 0.053 in quadrature. A slow field also strains the crystal, which adds a part that isn't included. The light's frequency is taken as zero.

The error bars are numerical, and rounded up. They leave out the functional's own error, which is usually the larger, and all effects of temperature.
